# Local structure and the atoms' vibrations: NaB4SbF16, polymorph S17

The nominal charges in NaB4SbF16 are Na +1, B +3, Sb +3 and F -1.

Local structure and the atoms' vibrations of polymorph S17: near contacts, from the learned potential's harmonic phonons
| Pair | Contacts in the primitive cell | Mean length (Å) | Static variance (Å²) | Thermal σ² at 20 K (Å²) | At 300 K | Range of lengths (Å) | Range of σ² at 300 K |
| --- | --- | --- | --- | --- | --- | --- | --- |
| B–F | 15 | 1.386 | 0.0053 | 0.0025 | 0.0027 | 1.305 to 1.556 | 0.0018 to 0.0058 |
| Na–F | 8 | 2.403 | 0.0061 | 0.0081 | 0.0277 | 2.285 to 2.510 | 0.0168 to 0.0437 |
| Sb–F from 1.89 Å | 2 | 1.887 | 0.0000 | 0.0016 | 0.0019 | 1.887 to 1.888 | 0.0018 to 0.0019 |
| Sb–F from 2.20 Å | 2 | 2.245 | 0.0022 | 0.0036 | 0.0097 | 2.199 to 2.292 | 0.0085 to 0.0110 |

The atoms' vibrations in S17, where β is the reduced partition function ratio for a nominal isotope one unit heavier than the element's mean mass
| Element | Kinetic energy at 300 K (meV) | Mean force constant (N/m) | 1000 ln β per mass unit at 300 K | At 600 K |
| --- | --- | --- | --- | --- |
| B | 91.51 | 657 | 172.73 | 55.32 |
| F | 51.77 | 242 | 25.13 | 7.25 |
| Na | 40.79 | 38 | 3.25 | 0.83 |
| Sb | 42.16 | 366 | 1.07 | 0.29 |

Limits and warnings
The motion is harmonic, so the peaks are symmetric. These values have no error bar of their own.
With the force constants interpolated between the supercell's own wave vectors, S17 has imaginary modes down to 0.20i THz, which are left out of any sum that meets them. At q = (−1/17, 1/17, −1/17) in the conventional cell's reciprocal axes, interpolation gives 0.20i THz, and a supercell that holds that wave vector gives 0.23 THz. So that mode is an artefact of the interpolation.
In S17 48% of the rms force at 300 K isn't harmonic, so its values at that temperature and above are rough.
No separate long-range electric term is added to the phonons, so the splitting of longitudinal from transverse optical modes is missing at Γ and rough near it.
Neutrons are strongly absorbed by natural B, and that absorption is left out.

Wall time and hardware
The phonons, the pair distributions and the neutron spectra together, in the learned potential, for S17 (22 atoms in the cell): 33 s on one H100 and 20 CPU cores, both shared with up to five other calculations.
